# A search for the first reaction for S1: SrVPo3

Its self-consistent runs, the preliminary ones and those for corrections included. Energies and band edges depend on the program, functional, cutoff and k-points
| Program | Functional | Cutoff (eV) | Cell | Å³/atom | k-points | Energy (eV) | Pressure (GPa) | Largest force (eV/Å) |
| --- | --- | --- | --- | --- | --- | --- | --- | --- |
| VASP | r2scan+rvv10 | 600 | O1H2 | 650.000 | 1 | −15.06426 | −0.002 | 0.0012 |
| VASP | r2scan+rvv10 (spin) | 500 | H24O12 | 7.553 | 6 | −189.25167 |  | 0.1471 |
| VASP | r2scan+rvv10 | 600 | H24O12 | 7.623 | 6 | −189.36414 | 0.038 | 0.0126 |
| VASP | r2scan+rvv10 | 600 | H24O12 | 7.623 | 16 | −189.36346 | −0.243 | 0.0133 |
| VASP | r2scan+rvv10 (spin) | 500 | H24O12 | 7.799 | 6 | −189.14530 |  | 0.1302 |
| VASP | r2scan+rvv10 | 600 | H24O12 | 7.701 | 6 | −189.29033 | 0.054 | 0.0072 |
| VASP | r2scan+rvv10 | 600 | H24O12 | 7.701 | 18 | −189.29000 | −0.189 | 0.0077 |
| VASP | r2scan+rvv10 (spin) | 500 | H8O4 | 6.227 | 12 | −63.04217 |  | 0.1829 |
| VASP | r2scan+rvv10 | 600 | H8O4 | 6.065 | 12 | −63.09342 | 0.128 | 0.0228 |
| VASP | r2scan+rvv10 | 600 | H8O4 | 6.065 | 40 | −63.09322 | −0.156 | 0.0229 |
| VASP | r2scan+rvv10 (spin) | 500 | V1H2 | 6.153 | 16 | −23.37404 |  | 0.0000 |
| VASP | r2scan+rvv10 (spin) | 600 | V1H2 | 6.076 | 22 | −23.40064 | 0.107 | 0.0000 |
| VASP | r2scan+rvv10 (spin) | 600 | V1H2 | 6.076 | 22 | −23.40066 | 0.120 | 0.0000 |
| VASP | r2scan+rvv10 (spin) | 500 | V1H2 | 6.076 | 56 | −23.36411 |  | 0.0000 |
| VASP | r2scan+rvv10 | 500 | V1H2 | 6.076 | 56 | −23.37222 |  | 0.0000 |
| VASP | r2scan+rvv10 | 600 | V1H2 | 6.076 | 195 | −23.39789 | 0.119 | 0.0000 |
| VASP | r2scan+rvv10 (spin) | 500 | V4O6 | 10.055 | 17 | −124.83839 |  | 0.1043 |
| VASP | r2scan+rvv10 (spin) | 600 | V4O6 | 9.929 | 23 | −124.89389 | 0.062 | 0.0099 |
| VASP | r2scan+rvv10 | 500 | V4O6 | 9.929 | 40 | −122.35836 |  | 0.6744 |
| VASP | r2scan+rvv10 (spin) | 500 | V4O6 | 9.929 | 40 | −124.84104 |  | 0.0138 |
| VASP | r2scan+rvv10 (spin) | 500 | V4O6 | 9.929 | 40 | −124.65117 |  | 0.3168 |
| VASP | r2scan+rvv10 (spin) | 500 | V4O6 | 9.929 | 40 | −124.71621 |  | 0.3288 |
| VASP | r2scan+rvv10 (spin) | 500 | V4O6 | 9.929 | 40 | −124.72509 |  | 0.3484 |
| VASP | r2scan+rvv10 (spin) | 500 | V8O12 | 9.929 | 26 | −249.75423 |  | 0.2967 |
| VASP | r2scan+rvv10 (spin) | 500 | V4O6 | 9.929 | 44 | −124.84139 |  | 0.0163 |
| VASP | r2scan+rvv10 (spin) | 500 | V8O12 | 9.929 | 26 | −249.70000 |  | 0.3802 |
| VASP | r2scan+rvv10 (spin) | 500 | V8O12 | 9.929 | 26 | −249.47621 |  | 0.4850 |
| VASP | r2scan+rvv10 (spin) | 600 | V8O12 | 9.792 | 14 | −249.95287 | 0.009 | 0.0131 |
| VASP | r2scan+rvv10 (spin) | 600 | V8O12 | 9.826 | 14 | −249.88004 | 0.149 | 0.0253 |
| VASP | r2scan+rvv10 (spin) | 600 | V8O12 | 9.792 | 73 | −249.95340 | −0.010 | 0.0190 |
| VASP | r2scan+rvv10 (spin) | 600 | V8O12 | 9.826 | 73 | −249.87248 | 0.072 | 0.0407 |
